# Searches of neighbouring compositions: BaReMo5

DFT here is VASP in r²SCAN+rVV10. “The potential” is a learned interatomic potential.

The lowest states of the two searches for BaReMo6, in the potential:
group  atoms  Å³/atom  meV/atom
I4mm      32    20.63       0.0
Pm        32    20.63       1.9
Imm2      32    20.64       2.6
Pm        32    20.62       4.1
Pmm2      32    20.48       4.6
P4mm      32    20.63       5.3
Pm        24    20.94      79.4
Amm2      24    20.79      80.3
Amm2      24    20.95      81.1
Amm2      24    20.95      81.4
Cm        24    20.94      82.7
Amm2      24    20.95      83.0

The lowest of them:
I4mm; a 4.426, b 4.426, c 67.398, α 90.0, β 90.0, γ 90.0
Ba 2a 0.000 0.000 0.261
Ba 2a 0.000 0.000 0.350
Ba 2a 0.500 0.500 0.215
Ba 2a 0.500 0.500 0.307
Re 2a 0.000 0.000 0.414
Re 2a 0.500 0.500 0.372
Re 2a 0.500 0.500 0.150
Re 2a 0.000 0.000 0.009
Mo 2a 0.000 0.000 0.148
Mo 4b 0.000 0.500 0.392
Mo 4b 0.000 0.500 0.079
Mo 2a 0.500 0.500 0.009
Mo 4b 0.500 0.000 0.439
Mo 4b 0.500 0.000 0.485
Mo 2a 0.000 0.000 0.462
Mo 4b 0.000 0.500 0.032
Mo 2a 0.500 0.500 0.056
Mo 4b 0.500 0.000 0.172
Mo 4b 0.000 0.500 0.126
Mo 2a 0.500 0.500 0.103
Mo 2a 0.500 0.500 0.462
Mo 2a 0.000 0.000 0.055
Mo 2a 0.000 0.000 0.193
Mo 2a 0.500 0.500 0.416
Mo 2a 0.000 0.000 0.102
Ba has 12 or 16 neighbours at 3.47–4.43 Å; Re has 9 to 14 neighbours at 2.57–3.48 Å; Mo has 8 to 14 neighbours at 2.57–3.64 Å.

The lowest states of the two searches for BaReMo4, in the potential:
group  atoms  Å³/atom  meV/atom
Cm        24    21.21       0.0
Pm        24    21.20       0.8
Cm        24    21.20       0.9
P-1       24    21.18       1.1
Pm        24    21.20       1.3
Pm        24    21.19       1.7
Cm        24    22.76      55.1
Cm        24    22.76      55.2
P1        24    22.84      56.2
P1        24    22.84      56.3
P1        24    22.75      56.4
Cm        24    22.76      58.0

The lowest of them:
P1; a 4.429, b 6.197, c 18.913, α 80.9, β 83.3, γ 90.0
Ba 0.928 0.935 0.640
Ba 0.323 0.830 0.848
Ba 0.428 0.420 0.640
Ba 0.823 0.321 0.848
Re 0.506 0.151 0.485
Re 0.743 0.386 0.009
Re 0.508 0.656 0.481
Re 0.243 0.622 0.009
Mo 0.686 0.574 0.124
Mo 0.747 0.883 0.001
Mo 0.065 0.208 0.366
Mo 0.125 0.014 0.245
Mo 0.686 0.072 0.123
Mo 0.007 0.894 0.482
Mo 0.565 0.956 0.366
Mo 0.626 0.266 0.244
Mo 0.186 0.825 0.123
Mo 0.247 0.132 0.001
Mo 0.065 0.707 0.366
Mo 0.626 0.765 0.245
Mo 0.186 0.322 0.124
Mo 0.004 0.393 0.489
Mo 0.565 0.454 0.366
Mo 0.126 0.514 0.245
Ba has 6 or 8 neighbours at 3.01–3.89 Å; Re has 10 or 13 neighbours at 2.61–3.73 Å; Mo has 7 to 14 neighbours at 2.61–3.68 Å.

The lowest states of the two searches for BaRe2Mo8, in the potential:
group  atoms  Å³/atom  meV/atom
P1        44    18.61       0.0
P1        44    18.62       0.5
Cm        44    18.63       0.9
P1        44    18.61       1.1
Cm        44    18.62       1.1
Pm        44    18.61       1.1
P1        44    18.90      54.1
P1        44    18.91      54.4
Cm        44    18.91      54.8
P1        44    18.96      55.0
P1        44    18.90      55.9
Cm        44    18.90      56.2

The lowest of them:
P1; a 4.434, b 6.231, c 29.705, α 86.3, β 89.9, γ 90.0
Ba 0.497 0.586 0.297
Ba 0.503 0.026 0.428
Ba 0.997 0.102 0.300
Ba 0.003 0.540 0.430
Re 0.503 0.666 0.525
Re 0.497 0.711 0.197
Re 0.998 0.002 0.051
Re 0.003 0.403 0.529
Re 0.503 0.172 0.527
Re 0.001 0.094 0.750
Re 0.499 0.798 0.901
Re 0.997 0.452 0.202
Mo 0.502 0.390 0.600
Mo 0.498 0.752 0.052
Mo 0.999 0.548 0.901
Mo 0.502 0.618 0.675
Mo 0.001 0.595 0.751
Mo 0.000 0.321 0.826
Mo 0.497 0.981 0.126
Mo 0.999 0.276 0.976
Mo 0.002 0.642 0.599
Mo 0.499 0.298 0.901
Mo 0.002 0.367 0.675
Mo 0.997 0.947 0.201
Mo 0.501 0.344 0.750
Mo 0.500 0.571 0.826
Mo 0.997 0.731 0.126
Mo 0.499 0.525 0.976
Mo 0.502 0.889 0.599
Mo 0.498 0.253 0.052
Mo 0.999 0.048 0.901
Mo 0.502 0.117 0.675
Mo 0.497 0.210 0.203
Mo 0.000 0.821 0.826
Mo 0.497 0.477 0.127
Mo 0.999 0.776 0.976
Mo 0.002 0.138 0.600
Mo 0.998 0.502 0.052
Mo 0.003 0.908 0.523
Mo 0.002 0.866 0.675
Mo 0.501 0.843 0.751
Mo 0.500 0.071 0.825
Mo 0.997 0.231 0.128
Mo 0.499 0.025 0.976
Ba has 5 to 10 neighbours at 3.02–4.42 Å; Re has 7 to 14 neighbours at 2.59–3.72 Å; Mo has 10 to 14 neighbours at 2.59–3.74 Å.

The lowest states of the two searches for Ba2ReMo8, in the potential:
group  atoms  Å³/atom  meV/atom
P1        44    24.16       0.0
P1        44    24.16       1.4
P1        44    24.18       2.9
P1        44    24.17       3.0
P1        44    24.17       4.6
P1        44    23.51       5.9
Pm        22    22.23     104.4
Pm        22    22.22     104.4
Pm        22    22.24     104.7
Pm        22    22.24     105.5
Pm        22    22.25     105.7
Pm        22    22.26     106.1

The lowest of them:
P1; a 5.379, b 6.833, c 29.250, α 85.8, β 88.4, γ 82.7
Ba 0.503 0.193 0.491
Ba 0.492 0.658 0.605
Ba 0.522 0.691 0.352
Ba 0.000 0.691 0.486
Ba 0.977 0.654 0.738
Ba 0.473 0.115 0.714
Ba 0.990 0.158 0.600
Ba 0.019 0.230 0.378
Re 0.684 0.431 0.259
Re 0.070 0.359 0.031
Re 0.734 0.556 0.856
Re 0.631 0.895 0.148
Mo 0.457 0.993 0.060
Mo 0.617 0.189 0.887
Mo 0.961 0.271 0.803
Mo 0.519 0.530 0.176
Mo 0.679 0.724 0.002
Mo 0.789 0.091 0.974
Mo 0.843 0.920 0.830
Mo 0.351 0.914 0.830
Mo 0.065 0.064 0.286
Mo 0.908 0.163 0.204
Mo 0.239 0.261 0.118
Mo 0.895 0.458 0.944
Mo 0.505 0.823 0.915
Mo 0.794 0.796 0.236
Mo 0.131 0.894 0.148
Mo 0.848 0.628 0.089
Mo 0.348 0.628 0.089
Mo 0.118 0.188 0.887
Mo 0.458 0.294 0.805
Mo 0.174 0.440 0.262
Mo 0.020 0.529 0.176
Mo 0.178 0.724 0.002
Mo 0.569 0.359 0.031
Mo 0.288 0.092 0.974
Mo 0.560 0.090 0.289
Mo 0.409 0.163 0.205
Mo 0.739 0.262 0.118
Mo 0.006 0.823 0.915
Mo 0.395 0.458 0.944
Mo 0.228 0.557 0.856
Mo 0.300 0.796 0.235
Mo 0.957 0.993 0.060
Ba has 4 to 12 neighbours at 3.00–4.79 Å; Re has 11 to 14 neighbours at 2.58–3.70 Å; Mo has 8 to 14 neighbours at 2.58–3.71 Å.

The lowest states of the two searches for BaRe2Mo6, in the potential:
group   atoms  Å³/atom  meV/atom
Pm         36    19.89       0.0
Pm         36    19.88       0.7
Pmm2       36    19.89       1.7
P4mm       36    19.89       1.8
Pm         36    19.88       2.2
Pmm2       36    19.97       3.1
P4/nmm     18    19.59      99.0
I4/mmm     18    19.58     101.8
Pmm2       18    19.57     103.6
Pmm2       18    19.59     106.8
P4mm       18    19.59     107.0
Pmm2       18    19.70     107.4

The lowest of them:
P1; a 4.422, b 4.423, c 36.604, α 90.0, β 90.0, γ 90.0
Ba 0.498 0.001 0.600
Ba 0.501 0.003 0.763
Ba 0.997 0.500 0.521
Ba 0.000 0.501 0.684
Re 0.497 0.000 0.479
Re 0.500 0.502 0.099
Re 0.499 0.501 0.185
Re 0.501 0.003 0.882
Re 0.997 0.500 0.401
Re 0.999 0.501 0.228
Re 0.001 0.502 0.971
Re 0.001 0.503 0.805
Mo 0.497 0.000 0.398
Mo 0.499 0.001 0.142
Mo 0.500 0.502 0.013
Mo 0.498 0.001 0.313
Mo 0.501 0.503 0.927
Mo 0.499 0.001 0.227
Mo 0.500 0.002 0.056
Mo 0.501 0.503 0.841
Mo 0.497 0.500 0.443
Mo 0.501 0.002 0.969
Mo 0.498 0.501 0.270
Mo 0.498 0.500 0.356
Mo 0.999 0.501 0.142
Mo 0.000 0.002 0.013
Mo 0.998 0.501 0.314
Mo 0.000 0.002 0.099
Mo 0.999 0.001 0.185
Mo 0.001 0.003 0.927
Mo 0.000 0.502 0.056
Mo 0.001 0.003 0.841
Mo 0.001 0.503 0.886
Mo 0.997 0.000 0.443
Mo 0.998 0.001 0.271
Mo 0.998 0.000 0.356
Ba has 12 or 16 neighbours at 3.48–4.42 Å; Re has 9 to 14 neighbours at 2.57–3.48 Å; Mo has 8 or 14 neighbours at 2.57–3.60 Å.

The lowest states of the two searches for Ba2ReMo6, in the potential:
group  atoms  Å³/atom  meV/atom
Cmcm      18    24.73       0.0
Amm2      18    24.60       1.7
Amm2      18    24.60       2.3
Amm2      18    24.74       2.6
Amm2      18    24.75       2.6
Cmcm      18    24.38       3.0
C2/m      18    23.72     128.8
Cm        18    23.59     129.1
Pm        18    23.07     131.3
Pm        18    23.03     133.2
Cm        18    23.53     133.6
Cm        18    23.64     136.8

The lowest of them:
Cmcm; a 4.398, b 46.038, c 4.396, α 90.0, β 90.0, γ 90.0
Ba 4c 0.500 0.716 0.250
Ba 4c 0.500 0.851 0.250
Re 4c 0.000 0.553 0.750
Mo 4c 0.000 0.586 0.250
Mo 4c 0.500 0.616 0.250
Mo 4c 0.500 0.983 0.750
Mo 4c 0.500 0.550 0.250
Mo 4c 0.500 0.586 0.750
Mo 4c 0.000 0.983 0.250
Ba has 12 or 16 neighbours at 3.46–4.43 Å; Re has 13 neighbours at 2.67–3.19 Å; Mo has 9 to 14 neighbours at 2.61–3.66 Å.
